# The removal of an element for S1: Na5SbO

Its self-consistent runs, the preliminary ones and those for corrections included. Energies and band edges depend on the cutoff and k-points, and different programs and functionals share no zero
| Program | Functional | Cutoff (eV) | Cell | Å³/atom | k-points | Energy (eV) | Pressure (GPa) | Largest force (eV/Å) |
| --- | --- | --- | --- | --- | --- | --- | --- | --- |
| VASP | r2scan+rvv10 (spin) | 500 | Sb4O4 | 18.345 | 12 | −130.33970 |  | 0.5818 |
| VASP | r2scan+rvv10 | 600 | Sb4O4 | 17.960 | 36 | −130.68830 | −0.015 | 0.0161 |
| VASP | r2scan+rvv10 | 600 | Sb4O4 | 18.108 | 36 | −130.69504 | −0.015 | 0.0040 |
| VASP | r2scan+rvv10 (spin) | 500 | Sb4O4 | 74.263 | 6 | −102.52608 |  | 0.0624 |
| VASP | r2scan+rvv10 | 600 | Sb4O4 | 18.027 | 70 | −130.70094 | 0.012 | 0.0036 |
| VASP | r2scan+rvv10 (spin) | 500 | Sb8O12 | 18.829 | 3 | −300.31482 |  | 0.0093 |
| VASP | r2scan+rvv10 | 600 | Sb8O12 | 17.194 | 3 | −300.48117 | −0.010 | 0.0025 |
| VASP | r2scan+rvv10 | 600 | Sb8O12 | 17.194 | 8 | −300.53148 | −0.101 | 0.0244 |
| VASP | r2scan+rvv10 (spin) | 500 | Sb8O12 | 16.799 | 8 | −300.57746 |  | 0.0768 |
| VASP | r2scan+rvv10 | 600 | Sb8O12 | 16.346 | 6 | −300.61842 | 0.069 | 0.0172 |
| VASP | r2scan+rvv10 | 600 | Sb8O12 | 16.346 | 18 | −300.62723 | 0.031 | 0.0155 |
| VASP | r2scan+rvv10 (spin) | 500 | Sb4O4 | 24.168 | 14 | −132.12235 |  | 0.6564 |
| VASP | r2scan+rvv10 | 600 | Sb4O4 | 19.687 | 14 | −132.48647 | 0.019 | 0.0291 |
| VASP | r2scan+rvv10 | 600 | Sb4O4 | 19.659 | 16 | −132.47765 | 0.026 | 0.0182 |
| VASP | r2scan+rvv10 (spin) | 500 | Sb4O4 | 18.027 | 15 | −130.73897 |  | 0.0988 |
| VASP | r2scan+rvv10 | 600 | Sb4O4 | 18.076 | 18 | −130.70998 | −0.108 | 0.0220 |
| VASP | r2scan+rvv10 | 600 | Sb4O4 | 18.027 | 70 | −130.70091 | 0.183 | 0.0174 |
